# Phonons of S2584 in DFT: CaAlSClO

Calculated with VASP (r²SCAN+rVV10) and phonopy.

## The displacements

| Run | Atom | Displacement (Å) | Energy above the undisplaced cell (meV) | Restoring force over displacement (eV/Å²) | Electronic steps |
| --- | --- | --- | --- | --- | --- |
| 1 | O 1 | 0.0067 0.0188 0.0000 | 2.35 | 11.738 | 9 |
| 2 | O 1 | −0.0200 0.0000 −0.0000 | 5.78 | 28.856 | 9 |
| 3 | O 1 | −0.0000 0.0000 0.0200 | 2.31 | 10.277 | 9 |
| 4 | Al 19 | 0.0067 0.0188 0.0000 | 2.30 | 11.496 | 9 |
| 5 | Al 19 | −0.0200 0.0000 −0.0000 | 4.97 | 24.793 | 9 |
| 6 | Al 19 | −0.0000 0.0000 0.0200 | 2.08 | 11.236 | 9 |
| 7 | S 37 | 0.0067 0.0188 0.0000 | 1.52 | 7.556 | 9 |
| 8 | S 37 | −0.0200 0.0000 −0.0000 | 1.10 | 5.466 | 9 |
| 9 | S 37 | −0.0000 0.0000 0.0200 | 1.74 | 10.136 | 9 |
| 10 | Cl 55 | 0.0067 0.0188 0.0000 | 0.78 | 3.874 | 9 |
| 11 | Cl 55 | −0.0200 0.0000 −0.0000 | 0.58 | 2.873 | 9 |
| 12 | Cl 55 | −0.0000 0.0000 0.0200 | 1.00 | 5.218 | 9 |
| 13 | Ca 73 | 0.0067 0.0188 0.0000 | 1.19 | 5.915 | 9 |
| 14 | Ca 73 | −0.0200 0.0000 −0.0000 | 1.03 | 5.182 | 9 |
| 15 | Ca 73 | −0.0000 0.0000 0.0200 | 0.48 | 2.305 | 9 |
| 16 | O 1 | −0.0067 −0.0188 −0.0000 | 2.35 | 11.736 | 9 |
| 17 | O 1 | 0.0200 0.0000 0.0000 | 5.75 | 28.779 | 9 |
| 18 | O 1 | 0.0000 0.0000 −0.0200 | 1.75 | 9.958 | 9 |
| 19 | Al 19 | −0.0067 −0.0188 −0.0000 | 2.30 | 11.492 | 9 |
| 20 | Al 19 | 0.0200 0.0000 0.0000 | 4.96 | 24.804 | 9 |
| 21 | Al 19 | 0.0000 0.0000 −0.0200 | 2.38 | 11.025 | 9 |
| 22 | S 37 | −0.0067 −0.0188 −0.0000 | 1.52 | 7.556 | 9 |
| 23 | S 37 | 0.0200 0.0000 0.0000 | 1.10 | 5.464 | 9 |
| 24 | S 37 | 0.0000 0.0000 −0.0200 | 2.26 | 9.831 | 9 |
| 25 | Cl 55 | −0.0067 −0.0188 −0.0000 | 0.78 | 3.872 | 9 |
| 26 | Cl 55 | 0.0200 0.0000 0.0000 | 0.59 | 2.874 | 9 |
| 27 | Cl 55 | 0.0000 0.0000 −0.0200 | 1.13 | 5.367 | 9 |
| 28 | Ca 73 | −0.0067 −0.0188 −0.0000 | 1.18 | 5.914 | 9 |
| 29 | Ca 73 | 0.0200 0.0000 0.0000 | 1.05 | 5.182 | 9 |
| 30 | Ca 73 | 0.0000 0.0000 −0.0200 | 0.45 | 2.320 | 9 |

## The run that the report quotes

```
DAV:   3    -0.902818238915E+03    0.53936E-01   -0.27705E-01  1264   0.145E+00    0.405E+00
DAV:   4    -0.902816033660E+03    0.22053E-02   -0.54136E-02  1232   0.866E-01    0.414E-01
DAV:   5    -0.902814036066E+03    0.19976E-02   -0.10107E-02  1168   0.326E-01    0.217E-01
DAV:   6    -0.902814006730E+03    0.29335E-04   -0.80203E-03  1264   0.232E-01    0.138E-01
DAV:   7    -0.902813831422E+03    0.17531E-03   -0.11519E-03  1144   0.105E-01    0.749E-02
DAV:   8    -0.902813866889E+03   -0.35467E-04   -0.21429E-04  1136   0.314E-02    0.202E-02
DAV:   9    -0.902813866313E+03    0.57608E-06   -0.23519E-05   960   0.133E-02
   1 F= -.90281387E+03 E0= -.90281387E+03  d E =-.962342E-37
```

```
  FREE ENERGIE OF THE ION-ELECTRON SYSTEM (eV)
  ---------------------------------------------------
  free  energy   TOTEN  =      -902.81386631 eV

  energy  without entropy=     -902.81386631  energy(sigma->0) =     -902.81386631
 POSITION                                       TOTAL-FORCE (eV/Angst)
 -----------------------------------------------------------------------------------
      0.86793      7.47091      6.71911         0.577168     -0.000216     -0.005892
      0.88793      4.15050      6.71912         0.009743     -0.000440     -0.012693
     -9.80383      0.83010      6.71472        -0.006211     -0.005115     -0.010560
     -2.67596      7.47091      6.71765        -0.010870     -0.000037     -0.013219
     -2.67599      4.15050      6.71765        -0.006277     -0.005160     -0.014619
     -2.67599      0.83010      6.71765         0.009738     -0.000474     -0.012430
     -6.23988      7.47091      6.71619        -0.010900     -0.000025     -0.011880
     -6.23991      4.15050      6.71619        -0.007806      0.005533     -0.010442
     -6.23991      0.83010      6.71619        -0.007840      0.005553     -0.014720
      2.66961      9.13111      7.47094        -0.042199     -0.052998     -0.007469
     -8.02215      5.81071      7.46654        -0.042405      0.052910     -0.007446
     -8.02218      2.49030      7.46654        -0.001253      0.001869      0.012625
     -0.89431      9.13111      7.46947        -0.043026      0.054479      0.033247
     -0.89431      5.81071      7.46947        -0.042817     -0.054566      0.033285
     -0.89434      2.49030      7.46947         0.002584     -0.003577      0.012650
     -4.45823      9.13111      7.46801        -0.005931      0.000216      0.012617
     -4.45823      5.81071      7.46801        -0.005918      0.000201      0.012692
     -4.45826      2.49030      7.46801        -0.001241      0.001864      0.012685
      0.88745      9.13111      7.92766        -0.052152      0.000715      0.008368
      0.88745      5.81071      7.92766        -0.052137      0.000234      0.008266
      0.88741      2.49030      7.92766        -0.000656      0.002877      0.009253
     -2.67647      9.13111      7.92620         0.016820     -0.000830      0.002932
     -2.67647      5.81071      7.92620         0.016567      0.000413      0.002903
     -2.67651      2.49030      7.92620        -0.000703      0.002927      0.007442
     -6.24039      9.13111      7.92473         0.016594      0.000350      0.013762
     -6.24039      5.81071      7.92473         0.016815     -0.000799      0.013727
     -6.24043      2.49030      7.92473         0.002939     -0.005809      0.008346
      2.67012      7.47091      6.26240        -0.144865      0.000147      0.011233
     -8.02168      4.15050      6.25800        -0.003034     -0.013413     -0.014697
     -8.02168      0.83010      6.25800         0.005662     -0.001336     -0.008103
     -0.89380      7.47091      6.26093        -0.169824      0.000165     -0.035262
     -0.89384      4.15050      6.26093        -0.004000      0.014753     -0.001769
     -0.89384      0.83010      6.26093        -0.003974      0.014740     -0.014983
     -4.45772      7.47091      6.25947         0.009957     -0.000385     -0.008386
     -4.45776      4.15050      6.25947         0.005660     -0.001338     -0.008723
     -4.45776      0.83010      6.25947        -0.003076     -0.013391     -0.002072
      2.67068      9.13111      4.52816        -0.005721     -0.010775      0.026123
     -8.02108      5.81071      4.52376        -0.005953      0.009989      0.026227
     -8.02108      2.49030      4.52376        -0.000592      0.002344      0.012699
     -0.89324      9.13111      4.52669        -0.005876      0.010019     -0.001075
     -0.89324      5.81071      4.52669        -0.005681     -0.010839     -0.000973
     -0.89324      2.49030      4.52669         0.001088     -0.004665      0.012628
     -4.45716      9.13111      4.52522        -0.002958      0.000726      0.012613
     -4.45716      5.81071      4.52522        -0.002975      0.000742      0.012603
     -4.45716      2.49030      4.52522        -0.000623      0.002328      0.012520
      0.88685      7.47091      9.66191         0.012335     -0.000289     -0.013075
      0.88685      4.15050      9.66191         0.002371     -0.000559     -0.012704
     -9.80491      0.83010      9.65751        -0.001553     -0.002080     -0.015178
     -2.67707      7.47091      9.66044        -0.002000      0.000160     -0.008931
     -2.67707      4.15050      9.66044        -0.001538     -0.002129     -0.009989
     -2.67707      0.83010      9.66044         0.002390     -0.000627     -0.012450
     -6.24099      7.47091      9.65897        -0.002031      0.000148     -0.016210
     -6.24099      4.15050      9.65897        -0.001924      0.002660     -0.015146
     -6.24099      0.83010      9.65897        -0.001925      0.002681     -0.010017
      0.88566      7.47091     12.82625         0.000049     -0.000047      0.003532
      0.88566      4.15050     12.82625         0.000085      0.000016      0.003536
     -9.80610      0.83010     12.82185        -0.000083      0.000019      0.003302
     -2.67826      7.47091     12.82478        -0.000234     -0.000002      0.004061
     -2.67826      4.15050     12.82478        -0.000067      0.000035      0.003912
     -2.67826      0.83010     12.82478         0.000077     -0.000043      0.003627
     -6.24218      7.47091     12.82331        -0.000275      0.000033      0.003128
     -6.24218      4.15050     12.82331        -0.000224      0.000065      0.003278
     -6.24218      0.83010     12.82331        -0.000218      0.000032      0.003888
      2.67187      9.13111      1.36381         0.000840      0.000144     -0.001632
     -8.01989      5.81071      1.35942         0.000719     -0.000206     -0.001639
     -8.01989      2.49030      1.35942        -0.000284      0.000248     -0.003463
     -0.89205      9.13111      1.36235         0.000730     -0.000193     -0.005637
     -0.89205      5.81071      1.36235         0.000793      0.000087     -0.005599
     -0.89205      2.49030      1.36235         0.000625     -0.000463     -0.003631
     -4.45597      9.13111      1.36088        -0.000916      0.000093     -0.003604
     -4.45597      5.81071      1.36088        -0.000943      0.000064     -0.003606
     -4.45597      2.49030      1.36088        -0.000277      0.000218     -0.003789
      2.66838      9.13111     11.31675        -0.001711     -0.000089      0.001804
     -8.02338      5.81071     11.31235        -0.001422      0.000070      0.001946
     -8.02338      2.49030     11.31235         0.000171     -0.000208      0.001030
     -0.89554      9.13111     11.31528        -0.001543      0.000220     -0.000135
     -0.89554      5.81071     11.31528        -0.001829     -0.000130     -0.000216
     -0.89554      2.49030     11.31528        -0.001638      0.000653      0.000804
     -4.45946      9.13111     11.31381         0.001838     -0.000088      0.000765
     -4.45946      5.81071     11.31381         0.001903     -0.000085      0.000844
     -4.45946      2.49030     11.31381         0.000172     -0.000307      0.000582
      0.88916      7.47091      2.87332        -0.006190      0.000095     -0.000747
      0.88916      4.15050      2.87332        -0.004206      0.000325     -0.000908
     -9.80260      0.83010      2.86892         0.002270      0.001894     -0.002367
     -2.67476      7.47091      2.87185         0.004201     -0.000018      0.001458
     -2.67476      4.15050      2.87185         0.002346      0.001895      0.000693
     -2.67476      0.83010      2.87185        -0.004199      0.000427     -0.000672
     -6.23868      7.47091      2.87038         0.003968     -0.000107     -0.003155
     -6.23868      4.15050      2.87038         0.003764     -0.002265     -0.002271
     -6.23868      0.83010      2.87038         0.003739     -0.002253      0.000544
 -----------------------------------------------------------------------------------
    total drift:                               -0.000230     -0.000024     -0.000343
```

## Frequencies at the wave vectors that the supercell holds, in THz

(−0.333, 0.000, 0.000): 1.96 2.32 2.36 2.42 3.35 3.39 4.35 4.83 4.86 5.47 5.58 5.95 6.25 6.47 7.36 7.36 7.49 7.84 8.25 8.82 8.88 9.27 10.81 10.87 12.17 12.38 16.59 17.17 21.81 23.86

(0.444, −0.333, 0.000): 2.30 2.35 4.20 4.46 4.59 4.69 4.92 5.31 5.45 5.59 6.48 6.49 6.67 6.69 7.16 7.19 7.71 7.74 8.16 8.71 9.21 9.43 11.31 11.45 12.92 13.62 15.71 16.08 22.70 22.80

(0.222, 0.333, 0.000): 2.40 2.56 4.39 4.40 4.63 4.96 5.04 5.11 5.21 5.47 5.51 5.67 6.29 6.30 6.63 7.01 7.24 7.65 8.25 8.58 9.47 9.90 11.02 11.52 12.14 14.21 14.67 15.94 22.99 23.56

(0.111, −0.333, 0.000): 2.59 2.65 2.96 3.16 3.93 3.94 4.48 4.68 4.87 5.06 5.14 5.51 5.74 6.48 6.91 7.32 7.43 7.47 7.83 8.82 8.93 10.31 10.51 12.04 12.47 14.12 14.60 16.09 23.17 23.96

Further known sources of error: the mesh of k-points or wave vectors.
